# A search for the voltage window for F3-1: DyZnBi2Cl11

Its self-consistent runs, the preliminary ones and those for corrections included. Energies and band edges depend on the cutoff and k-points, and different programs and functionals share no zero
| Program | Functional | Cutoff (eV) | Cell | Å³/atom | k-points | Energy (eV) | Pressure (GPa) | Largest force (eV/Å) |
| --- | --- | --- | --- | --- | --- | --- | --- | --- |
| VASP | r2scan+rvv10 (spin) | 500 | Bi2Cl6 | 27.472 | 11 | −159.80792 |  | 0.0379 |
| VASP | r2scan+rvv10 | 600 | Bi2Cl6 | 25.736 | 8 | −159.85772 | 0.056 | 0.0153 |
| VASP | r2scan+rvv10 | 600 | Bi2Cl6 | 25.736 | 28 | −159.86135 | 0.116 | 0.0211 |
| VASP | r2scan+rvv10 (spin, 4f in the core) | 500 | Dy2Cl6 | 25.466 | 12 | −119.32557 |  | 0.3167 |
| VASP | r2scan+rvv10 (4f in the core) | 600 | Dy2Cl6 | 23.527 | 9 | −119.43263 | 0.001 | 0.0030 |
| VASP | r2scan+rvv10 (4f in the core) | 600 | Dy2Cl6 | 23.489 | 10 | −119.43555 | 0.009 | 0.0007 |
| VASP | r2scan+rvv10 (4f in the core) | 600 | Dy2Cl6 | 23.489 | 28 | −119.43554 | 0.112 | 0.0007 |
| VASP | r2scan+rvv10 (spin) | 500 | Zn2Cl4 | 25.103 | 9 | −48.35465 |  | 0.0383 |
| VASP | r2scan+rvv10 | 600 | Zn2Cl4 | 23.543 | 6 | −48.38712 | 0.016 | 0.0026 |
| VASP | r2scan+rvv10 | 600 | Zn2Cl4 | 23.543 | 24 | −48.38867 | 0.078 | 0.0032 |
| VASP | r2scan+rvv10 (spin) | 500 | Li4Zn2Cl8 | 19.526 | 3 | −104.60585 |  | 0.0166 |
| VASP | r2scan+rvv10 | 600 | Li4Zn2Cl8 | 19.246 | 3 | −104.64011 | −0.005 | 0.0003 |
| VASP | r2scan+rvv10 | 600 | Li4Zn2Cl8 | 19.246 | 8 | −104.64096 | 0.081 | 0.0014 |
| VASP | r2scan+rvv10 (spin) | 500 | Bi2Cl6 | 25.222 | 12 | −159.81692 |  | 0.1250 |
| VASP | r2scan+rvv10 | 600 | Bi2Cl6 | 25.045 | 8 | −159.82542 | 0.106 | 0.0078 |
| VASP | r2scan+rvv10 | 600 | Bi2Cl6 | 25.045 | 28 | −159.83934 | 0.066 | 0.0141 |
| VASP | r2scan+rvv10 (spin) | 500 | Zn12Cl24 | 26.457 | 4 | −289.82861 |  | 0.0721 |
| VASP | r2scan+rvv10 | 600 | Zn12Cl24 | 23.931 | 3 | −290.22994 | 0.002 | 0.0191 |
| VASP | r2scan+rvv10 | 600 | Zn12Cl24 | 23.931 | 11 | −290.23429 | 0.051 | 0.0182 |
| VASP | r2scan+rvv10 (spin) | 500 | Li2Zn2Cl6 | 23.780 | 9 | −76.30243 |  | 0.0521 |
| VASP | r2scan+rvv10 | 600 | Li2Zn2Cl6 | 21.209 | 9 | −76.43085 | 0.091 | 0.0144 |
| VASP | r2scan+rvv10 | 600 | Li2Zn2Cl6 | 21.218 | 9 | −76.43124 | −0.037 | 0.0148 |
| VASP | r2scan+rvv10 | 600 | Li2Zn2Cl6 | 21.218 | 30 | −76.43278 | 0.092 | 0.0146 |
